# A search for hops corrected by DFT for F3-1: Ru5W3O20

Its self-consistent runs, the preliminary ones and those for corrections included. Energies and band edges depend on the cutoff and k-points, and different programs and functionals share no zero
| Program | Functional | Cutoff (eV) | Cell | Å³/atom | k-points | Energy (eV) | Pressure (GPa) | Largest force (eV/Å) |
| --- | --- | --- | --- | --- | --- | --- | --- | --- |
| VASP | r2scan+rvv10 (spin, charge +2) | 600 | Ru10W6O39 | 11.155 | 5 | −892.44101 | −7.084 | 0.8624 |
| VASP | r2scan+rvv10 (spin, charge +2) | 600 | Ru10W6O39 | 11.155 | 5 | −892.55719 | −6.953 | 0.4145 |
| VASP | r2scan+rvv10 (spin, charge +2) | 600 | Ru10W6O39 | 11.155 | 5 | −892.20069 | −7.328 | 0.9572 |
| VASP | r2scan+rvv10 (spin, charge +2) | 600 | Ru10W6O39 | 11.155 | 5 | −892.38578 | −7.066 | 0.2029 |
| VASP | r2scan+rvv10 (spin, charge +2) | 600 | Ru10W6O39 | 11.155 | 5 | −892.71266 | −6.761 | 1.2039 |
| VASP | r2scan+rvv10 (spin, charge +2) | 600 | Ru10W6O39 | 11.155 | 5 | −892.82520 | −6.522 | 0.4375 |
| VASP | r2scan+rvv10 (spin, charge +2) | 600 | Ru10W6O39 | 11.155 | 5 | −890.88987 | −6.782 | 1.0543 |
| VASP | r2scan+rvv10 (spin, charge +2) | 600 | Ru10W6O39 | 11.155 | 5 | −891.01708 | −6.343 | 0.9386 |
| VASP | r2scan+rvv10 (spin, charge +2) | 600 | Ru10W6O39 | 11.155 | 5 | −891.06301 | −6.458 | 0.3067 |
| VASP | r2scan+rvv10 (spin, charge +2) | 600 | Ru10W6O39 | 11.155 | 5 | −891.07169 | −6.273 | 0.4593 |
| VASP | r2scan+rvv10 (spin, charge +2) | 600 | Ru10W6O39 | 11.155 | 5 | −890.83820 | −7.100 | 1.0737 |
| VASP | r2scan+rvv10 (spin, charge +2) | 600 | Ru10W6O39 | 11.155 | 5 | −891.01381 | −6.175 | 1.0122 |
| VASP | r2scan+rvv10 (spin, charge +2) | 600 | Ru10W6O39 | 11.155 | 5 | −891.06821 | −6.292 | 0.4051 |
| VASP | r2scan+rvv10 (spin, charge +2) | 600 | Ru10W6O39 | 11.155 | 5 | −891.07471 | −6.182 | 0.6540 |
| VASP | r2scan+rvv10 (spin, charge +2) | 600 | Ru10W6O39 | 11.155 | 5 | −890.84871 | −6.639 | 1.4272 |
| VASP | r2scan+rvv10 (spin, charge +2) | 600 | Ru10W6O39 | 11.155 | 5 | −891.09705 | −6.250 | 0.6749 |
| VASP | r2scan+rvv10 (spin, charge +2) | 600 | Ru10W6O39 | 11.155 | 5 | −891.18287 | −5.650 | 0.7201 |
| VASP | r2scan+rvv10 (spin, charge +2) | 600 | Ru10W6O39 | 11.155 | 5 | −891.23860 | −5.725 | 0.4971 |
| VASP | r2scan+rvv10 (spin, charge +2) | 600 | Ru10W6O39 | 11.155 | 5 | −891.26717 | −5.594 | 0.3767 |
| VASP | r2scan+rvv10 (spin, charge +2) | 600 | Ru10W6O39 | 11.155 | 5 | −891.27076 | −5.679 | 0.4946 |
| VASP | r2scan+rvv10 (spin, charge +2) | 600 | Ru10W6O39 | 11.155 | 4 | −891.08576 | −6.524 | 1.7803 |
| VASP | r2scan+rvv10 (spin, charge +2) | 600 | Ru10W6O39 | 11.155 | 4 | −891.47260 | −5.878 | 2.5606 |
| VASP | r2scan+rvv10 (spin, charge +2) | 600 | Ru10W6O39 | 11.155 | 4 | −891.24894 | −4.225 | 2.3331 |
| VASP | r2scan+rvv10 (spin, charge +2) | 600 | Ru10W6O39 | 11.155 | 4 | −891.24987 | −4.231 | 2.2984 |
| VASP | r2scan+rvv10 (spin, charge +2) | 600 | Ru10W6O39 | 11.155 | 4 | −891.61758 | −5.359 | 0.9824 |
| VASP | r2scan+rvv10 (spin, charge +2) | 600 | Ru10W6O39 | 11.155 | 5 | −891.62459 | −5.403 | 0.8050 |
| VASP | r2scan+rvv10 (spin, charge +2) | 600 | Ru10W6O39 | 11.155 | 5 | −890.17000 | −8.296 | 2.5411 |
| VASP | r2scan+rvv10 (spin, charge +2) | 600 | Ru10W6O39 | 11.155 | 5 | −890.87501 | −6.474 | 1.4137 |
| VASP | r2scan+rvv10 (spin, charge +2) | 600 | Ru10W6O39 | 11.155 | 5 | −890.93102 | −4.343 | 1.9957 |
| VASP | r2scan+rvv10 (spin, charge +2) | 600 | Ru10W6O39 | 11.155 | 5 | −891.01272 | −5.244 | 0.9970 |
| VASP | r2scan+rvv10 (spin, charge +2) | 600 | Ru10W6O39 | 11.155 | 5 | −891.02375 | −5.381 | 0.6778 |
| VASP | r2scan+rvv10 (spin, charge +2) | 600 | Ru10W6O39 | 11.155 | 5 | −891.04207 | −5.290 | 0.9066 |
